# A search under pressure: Na13Li5Cu4Ag2Cl24

DFT here is VASP in r²SCAN+rVV10.

P1 at 5 GPa, as DFT relaxed it:
P1; a 6.324, b 6.388, c 24.154, α 84.7, β 86.0, γ 60.4
Na 0.394 0.370 0.747
Na 0.039 0.666 0.878
Na 0.706 0.332 0.878
Na 0.318 0.894 0.253
Na 0.988 0.555 0.253
Na 0.007 0.929 0.122
Na 0.673 0.597 0.122
Na 0.341 0.262 0.122
Na 0.658 0.225 0.253
Na 0.373 0.000 0.878
Na 0.723 0.706 0.746
Na 0.061 0.039 0.747
Na 0.970 0.190 0.381
Li 0.690 0.964 0.000
Li 0.023 0.296 0.000
Li 0.356 0.631 0.000
Li 0.307 0.516 0.377
Li 0.637 0.856 0.376
Cu 0.969 0.808 0.493
Cu 0.585 0.238 0.617
Cu 0.932 0.546 0.625
Cu 0.276 0.868 0.622
Ag 0.645 0.446 0.504
Ag 0.262 0.134 0.501
Cl 0.939 0.045 0.563
Cl 0.609 0.767 0.565
Cl 0.075 0.720 0.683
Cl 0.960 0.539 0.437
Cl 0.311 0.809 0.436
Cl 0.617 0.159 0.437
Cl 0.363 0.314 0.944
Cl 0.696 0.647 0.944
Cl 0.030 0.980 0.944
Cl 0.664 0.910 0.188
Cl 0.998 0.244 0.187
Cl 0.331 0.577 0.188
Cl 0.384 0.685 0.812
Cl 0.716 0.018 0.812
Cl 0.048 0.353 0.812
Cl 0.252 0.442 0.564
Cl 0.405 0.059 0.681
Cl 0.741 0.379 0.680
Cl 0.321 0.206 0.320
Cl 0.978 0.863 0.319
Cl 0.636 0.548 0.319
Cl 0.017 0.615 0.056
Cl 0.684 0.281 0.056
Cl 0.350 0.948 0.056
Na has 6 Cl at 2.61–2.70 Å; Li has 6 Cl at 2.46–2.56 Å; Cu has 4 or 5 Cl at 2.27–2.67 Å; Ag has 6 Cl at 2.55–2.79 Å.

VASP's OSZICAR for P1 at 5 GPa, and the stress from its OUTCAR, to which the script adds a correction for the finite basis (the Pulay stress):
       N       E                     dE             d eps       ncg     rms          rms(c)
DAV:   1    -0.362176107634E+03   -0.36218E+03   -0.99965E+00  6630   0.142E+01    0.615E+00
DAV:   2    -0.362016959869E+03    0.15915E+00   -0.30580E+00  7155   0.118E+01    0.391E+00
DAV:   3    -0.361985297261E+03    0.31663E-01   -0.49957E-01  7800   0.425E+00    0.228E+00
DAV:   4    -0.361983551040E+03    0.17462E-02   -0.11131E-01  6870   0.175E+00    0.907E-01
DAV:   5    -0.361982314846E+03    0.12362E-02   -0.50853E-02  7140   0.113E+00    0.355E-01
DAV:   6    -0.361981441341E+03    0.87350E-03   -0.89605E-03  7740   0.404E-01    0.256E-01
DAV:   7    -0.361980664212E+03    0.77713E-03   -0.12282E-03  7590   0.237E-01    0.134E-01
DAV:   8    -0.361980104588E+03    0.55962E-03   -0.11773E-03  6990   0.228E-01    0.722E-02
DAV:   9    -0.361980071508E+03    0.33081E-04   -0.47044E-04  7260   0.110E-01    0.610E-02
DAV:  10    -0.361980055951E+03    0.15556E-04   -0.98939E-05  5880   0.305E-02    0.414E-02
DAV:  11    -0.361980000138E+03    0.55813E-04   -0.11732E-05  4230   0.356E-02    0.392E-02
DAV:  12    -0.361979928433E+03    0.71705E-04   -0.44931E-05  5310   0.679E-02    0.189E-02
DAV:  13    -0.361979916669E+03    0.11764E-04   -0.97200E-05  6165   0.273E-02
   1 F= -.36197992E+03 E0= -.36197992E+03  d E =-.452829E-78
  in kB      48.80872    48.81438    48.87840    -0.04327     0.02533    -0.07635
  external pressure =       48.83 kB  Pullay stress =        0.00 kB

P2 at 5 GPa, as DFT relaxed it:
P1; a 6.339, b 6.378, c 24.041, α 88.4, β 87.0, γ 60.4
Na 0.667 0.675 0.744
Na 0.646 0.006 0.875
Na 0.980 0.341 0.875
Na 0.246 0.669 0.250
Na 0.575 0.999 0.250
Na 0.933 0.002 0.119
Na 0.268 0.336 0.119
Na 0.601 0.668 0.119
Na 0.916 0.329 0.250
Na 0.313 0.673 0.875
Na 0.337 0.343 0.744
Na 0.003 0.008 0.742
Na 0.226 0.997 0.377
Li 0.624 0.338 0.997
Li 0.290 0.004 0.997
Li 0.957 0.672 0.997
Li 0.888 0.665 0.374
Li 0.553 0.331 0.374
Cu 0.878 0.999 0.492
Cu 0.817 0.224 0.626
Cu 0.510 0.848 0.614
Cu 0.185 0.512 0.613
Ag 0.192 0.327 0.499
Ag 0.519 0.684 0.500
Cl 0.157 0.018 0.563
Cl 0.857 0.717 0.559
Cl 0.539 0.328 0.560
Cl 0.573 0.995 0.433
Cl 0.199 0.655 0.433
Cl 0.855 0.330 0.434
Cl 0.635 0.672 0.941
Cl 0.302 0.338 0.941
Cl 0.968 0.005 0.941
Cl 0.589 0.334 0.185
Cl 0.257 0.001 0.184
Cl 0.923 0.667 0.185
Cl 0.991 0.675 0.809
Cl 0.660 0.340 0.809
Cl 0.323 0.008 0.809
Cl 0.013 0.355 0.678
Cl 0.344 0.678 0.676
Cl 0.670 0.011 0.679
Cl 0.579 0.653 0.317
Cl 0.891 0.998 0.316
Cl 0.233 0.342 0.317
Cl 0.612 0.004 0.053
Cl 0.946 0.337 0.053
Cl 0.279 0.671 0.053
Na has 6 Cl at 2.61–2.69 Å; Li has 6 Cl at 2.46–2.63 Å; Cu has 4 or 6 Cl at 2.24–2.65 Å; Ag has 6 Cl at 2.54–2.75 Å.

VASP's OSZICAR for P2 at 5 GPa, and the stress from its OUTCAR, to which the script adds a correction for the finite basis (the Pulay stress):
       N       E                     dE             d eps       ncg     rms          rms(c)
DAV:   1    -0.362120067897E+03   -0.36212E+03   -0.10105E+01  6585   0.134E+01    0.605E+00
DAV:   2    -0.361964359246E+03    0.15571E+00   -0.28726E+00  7110   0.113E+01    0.390E+00
DAV:   3    -0.361937991154E+03    0.26368E-01   -0.49272E-01  7920   0.418E+00    0.227E+00
DAV:   4    -0.361934380374E+03    0.36108E-02   -0.99452E-02  6825   0.168E+00    0.896E-01
DAV:   5    -0.361933103906E+03    0.12765E-02   -0.48017E-02  7380   0.102E+00    0.346E-01
DAV:   6    -0.361931942867E+03    0.11610E-02   -0.64942E-03  6990   0.361E-01    0.265E-01
DAV:   7    -0.361931118742E+03    0.82413E-03   -0.13419E-03  7575   0.214E-01    0.131E-01
DAV:   8    -0.361930529703E+03    0.58904E-03   -0.87117E-04  6870   0.208E-01    0.643E-02
DAV:   9    -0.361930477641E+03    0.52062E-04   -0.37351E-04  7065   0.101E-01    0.547E-02
DAV:  10    -0.361930460370E+03    0.17272E-04   -0.10017E-04  5895   0.276E-02    0.353E-02
DAV:  11    -0.361930390439E+03    0.69931E-04   -0.14393E-05  4350   0.422E-02    0.341E-02
DAV:  12    -0.361930315875E+03    0.74564E-04   -0.41733E-05  5205   0.659E-02    0.166E-02
DAV:  13    -0.361930315574E+03    0.30141E-06   -0.96720E-05  5790   0.234E-02
   1 F= -.36193032E+03 E0= -.36193032E+03  d E =-.349935E-12
  in kB      48.79725    48.76150    48.85407    -0.01239    -0.08974     0.03458
  external pressure =       48.80 kB  Pullay stress =        0.00 kB

P4 at 5 GPa, as DFT relaxed it:
P1; a 7.337, b 9.739, c 12.094, α 83.5, β 81.4, γ 79.2
Na 0.263 0.265 0.867
Na 0.930 0.595 0.867
Na 0.594 0.670 0.131
Na 0.929 0.349 0.126
Na 0.430 0.597 0.867
Na 0.765 0.261 0.864
Na 0.426 0.348 0.130
Na 0.761 0.005 0.129
Na 0.597 0.179 0.612
Na 0.934 0.087 0.382
Na 0.097 0.924 0.870
Na 0.263 0.007 0.134
Na 0.595 0.925 0.872
Li 0.430 0.841 0.620
Li 0.766 0.753 0.380
Li 0.096 0.679 0.127
Li 0.933 0.835 0.621
Li 0.259 0.520 0.617
Cu 0.094 0.177 0.630
Cu 0.092 0.431 0.374
Cu 0.253 0.760 0.382
Cu 0.760 0.518 0.619
Ag 0.426 0.092 0.387
Ag 0.598 0.429 0.379
Cl 0.689 0.947 0.504
Cl 0.179 0.949 0.508
Cl 0.015 0.391 0.734
Cl 0.322 0.561 0.259
Cl 0.861 0.560 0.256
Cl 0.513 0.395 0.733
Cl 0.339 0.798 0.005
Cl 0.511 0.136 0.999
Cl 0.513 0.871 0.264
Cl 0.683 0.217 0.253
Cl 0.855 0.046 0.736
Cl 0.681 0.722 0.736
Cl 0.182 0.718 0.734
Cl 0.342 0.050 0.735
Cl 0.174 0.225 0.257
Cl 0.013 0.870 0.257
Cl 0.679 0.468 0.996
Cl 0.178 0.479 0.002
Cl 0.320 0.315 0.503
Cl 0.009 0.635 0.501
Cl 0.510 0.642 0.504
Cl 0.870 0.306 0.505
Cl 0.852 0.795 0.004
Cl 0.014 0.135 0.998
Na has 6 Cl at 2.60–2.71 Å; Li has 6 Cl at 2.45–2.55 Å; Cu has 6 Cl at 2.44–2.72 Å; Ag has 6 Cl at 2.63–2.71 Å.

VASP's OSZICAR for P4 at 5 GPa, and the stress from its OUTCAR, to which the script adds a correction for the finite basis (the Pulay stress):
       N       E                     dE             d eps       ncg     rms          rms(c)
DAV:   1    -0.361675128572E+03   -0.36168E+03   -0.11240E+01  6390   0.133E+01    0.664E+00
DAV:   2    -0.361435499335E+03    0.23963E+00   -0.35284E+00  7185   0.117E+01    0.401E+00
DAV:   3    -0.361410735091E+03    0.24764E-01   -0.50907E-01  7665   0.388E+00    0.227E+00
DAV:   4    -0.361409245189E+03    0.14899E-02   -0.10731E-01  7485   0.158E+00    0.961E-01
DAV:   5    -0.361408623425E+03    0.62176E-03   -0.50028E-02  6900   0.118E+00    0.365E-01
DAV:   6    -0.361407902314E+03    0.72111E-03   -0.73106E-03  7620   0.328E-01    0.267E-01
DAV:   7    -0.361407398292E+03    0.50402E-03   -0.20164E-03  7860   0.244E-01    0.162E-01
DAV:   8    -0.361407038837E+03    0.35945E-03   -0.10532E-03  6915   0.213E-01    0.622E-02
DAV:   9    -0.361407003313E+03    0.35524E-04   -0.32541E-04  7155   0.794E-02    0.524E-02
DAV:  10    -0.361406988035E+03    0.15278E-04   -0.93462E-05  5925   0.400E-02    0.337E-02
DAV:  11    -0.361406966205E+03    0.21830E-04   -0.90109E-06  3870   0.307E-02    0.210E-02
DAV:  12    -0.361406939933E+03    0.26273E-04   -0.19952E-05  4815   0.381E-02    0.980E-03
DAV:  13    -0.361406939684E+03    0.24836E-06   -0.42481E-05  4785   0.196E-02
   1 F= -.36140694E+03 E0= -.36140694E+03  d E =-.256330E-62
  in kB      48.03023    48.65957    48.61914     0.00098     0.05061    -0.02140
  external pressure =       48.44 kB  Pullay stress =        0.00 kB

CuCl at 5 GPa, as DFT relaxed it:
Pa-3; a 6.341, b 6.341, c 6.341, α 90.0, β 90.0, γ 90.0
Cu 8c 0.119 0.119 0.119
Cl 8c 0.655 0.655 0.655
Cu has 4 Cl at 2.26–2.48 Å.

VASP's OSZICAR for CuCl at 5 GPa, and the stress from its OUTCAR, to which the script adds a correction for the finite basis (the Pulay stress):
       N       E                     dE             d eps       ncg     rms          rms(c)
DAV:   1    -0.139452082336E+03   -0.13945E+03   -0.53137E+00  3128   0.142E+01    0.717E+00
DAV:   2    -0.139172577540E+03    0.27950E+00   -0.40784E+00  2424   0.228E+01    0.427E+00
DAV:   3    -0.139092755131E+03    0.79822E-01   -0.56310E-01  2512   0.858E+00    0.111E+00
DAV:   4    -0.139097842745E+03   -0.50876E-02   -0.35810E-02  3368   0.827E-01    0.264E-01
DAV:   5    -0.139098398905E+03   -0.55616E-03   -0.29261E-03  2752   0.298E-01    0.709E-02
DAV:   6    -0.139098378061E+03    0.20844E-04   -0.32583E-04  3832   0.127E-01    0.291E-02
DAV:   7    -0.139098384025E+03   -0.59633E-05   -0.50888E-05  2712   0.486E-02    0.173E-02
DAV:   8    -0.139098386279E+03   -0.22540E-05   -0.65826E-06  1432   0.270E-02
   1 F= -.13909839E+03 E0= -.13909839E+03  d E =-.202114E-19
  in kB      41.22471    41.22471    41.22471    -0.00000     0.00000     0.00000
  external pressure =       41.22 kB  Pullay stress =        0.00 kB

AgCl at 5 GPa, as DFT relaxed it:
Fm-3m; a 5.367, b 5.367, c 5.367, α 90.0, β 90.0, γ 90.0
Ag 4b 0.500 0.000 0.000
Cl 4a 0.000 0.000 0.000
Ag has 6 Cl at 2.68 Å.

VASP's OSZICAR for AgCl at 5 GPa, and the stress from its OUTCAR, to which the script adds a correction for the finite basis (the Pulay stress):
       N       E                     dE             d eps       ncg     rms          rms(c)
DAV:   1    -0.257962212807E+02   -0.25796E+02   -0.70787E-01  1712   0.732E+00    0.993E-01
DAV:   2    -0.257889512522E+02    0.72700E-02   -0.31883E-02  1936   0.230E+00    0.644E-01
DAV:   3    -0.257878351882E+02    0.11161E-02   -0.26526E-03  2016   0.516E-01    0.262E-01
DAV:   4    -0.257876557118E+02    0.17948E-03   -0.79609E-04  1728   0.409E-01    0.294E-02
DAV:   5    -0.257876515483E+02    0.41635E-05   -0.81304E-05  2000   0.144E-01    0.169E-02
DAV:   6    -0.257876540659E+02   -0.25176E-05   -0.74502E-06  2080   0.282E-02    0.780E-03
DAV:   7    -0.257876554684E+02   -0.14025E-05   -0.94179E-07  1776   0.856E-03    0.854E-04
DAV:   8    -0.257876554866E+02   -0.18164E-07   -0.98372E-08  1168   0.281E-03
   1 F= -.25787655E+02 E0= -.25787655E+02  d E =-.728132E-22
  in kB      45.16846    45.16846    45.16846     0.00000     0.00000    -0.00000
  external pressure =       45.17 kB  Pullay stress =        0.00 kB

LiCl at 5 GPa, as DFT relaxed it:
Fm-3m; a 4.904, b 4.904, c 4.904, α 90.0, β 90.0, γ 90.0
Li 4a 0.000 0.000 0.000
Cl 4b 0.500 0.000 0.000
Li has 6 Cl at 2.45 Å.

VASP's OSZICAR for LiCl at 5 GPa, and the stress from its OUTCAR, to which the script adds a correction for the finite basis (the Pulay stress):
       N       E                     dE             d eps       ncg     rms          rms(c)
DAV:   1    -0.139952979757E+02   -0.13995E+02   -0.29044E-01  1872   0.227E+00    0.116E+00
DAV:   2    -0.139909312277E+02    0.43667E-02   -0.19369E-02  2672   0.451E-01    0.747E-01
DAV:   3    -0.139917380286E+02   -0.80680E-03   -0.62538E-03  2256   0.206E-01    0.222E-01
DAV:   4    -0.139921240294E+02   -0.38600E-03   -0.31043E-04  2208   0.766E-02    0.117E-01
DAV:   5    -0.139924891861E+02   -0.36516E-03   -0.16867E-04  2080   0.748E-02    0.326E-02
DAV:   6    -0.139925835449E+02   -0.94359E-04   -0.16561E-05  2384   0.237E-02    0.120E-02
DAV:   7    -0.139925770593E+02    0.64856E-05   -0.45220E-07  2240   0.393E-03    0.253E-03
DAV:   8    -0.139925806910E+02   -0.36317E-05   -0.46183E-08  2240   0.131E-03    0.580E-04
DAV:   9    -0.139925815001E+02   -0.80907E-06   -0.28324E-09  1344   0.304E-04    0.241E-04
DAV:  10    -0.139925818922E+02   -0.39213E-06   -0.42790E-10  1152   0.111E-04
   1 F= -.13992582E+02 E0= -.13992582E+02  d E =-.527333E-40
  in kB      47.78692    47.78692    47.78692    -0.00000     0.00000     0.00000
  external pressure =       47.79 kB  Pullay stress =        0.00 kB

NaCl at 5 GPa, as DFT relaxed it:
Fm-3m; a 5.326, b 5.326, c 5.326, α 90.0, β 90.0, γ 90.0
Na 4b 0.500 0.000 0.000
Cl 4a 0.000 0.000 0.000
Na has 6 Cl at 2.66 Å.

VASP's OSZICAR for NaCl at 5 GPa, and the stress from its OUTCAR, to which the script adds a correction for the finite basis (the Pulay stress):
       N       E                     dE             d eps       ncg     rms          rms(c)
DAV:   1    -0.132465642112E+02   -0.13247E+02   -0.30068E-01  2256   0.261E+00    0.778E-01
DAV:   2    -0.132452764140E+02    0.12878E-02   -0.74085E-03  2272   0.593E-01    0.493E-01
DAV:   3    -0.132447837475E+02    0.49267E-03   -0.19185E-03  2400   0.372E-01    0.497E-02
DAV:   4    -0.132446478172E+02    0.13593E-03   -0.18312E-04  2400   0.108E-01    0.252E-02
DAV:   5    -0.132445919208E+02    0.55896E-04   -0.53743E-06  2416   0.136E-02    0.404E-03
DAV:   6    -0.132445714811E+02    0.20440E-04   -0.74864E-07  2272   0.394E-03    0.170E-03
DAV:   7    -0.132445691521E+02    0.23290E-05   -0.21334E-08  1712   0.941E-04    0.158E-03
DAV:   8    -0.132445715542E+02   -0.24020E-05   -0.10718E-08  1152   0.348E-04    0.133E-04
DAV:   9    -0.132445716165E+02   -0.62285E-07   -0.46899E-10  1024   0.111E-04
   1 F= -.13244572E+02 E0= -.13244572E+02  d E =-.546798E-40
  in kB      50.37645    50.37645    50.37645    -0.00000     0.00000     0.00000
  external pressure =       50.38 kB  Pullay stress =        0.00 kB
